# Adsorption by DFT for F1-1: Na4SrTe2F2

Its self-consistent runs, the preliminary ones and those for corrections included. Energies and band edges depend on the cutoff and k-points, and different programs and functionals share no zero. A gap that is reported also takes in k-points off these meshes
| Program | Functional | Cutoff (eV) | Cell | Å³/atom | k-points | Energy (eV) | Band edges on its mesh (eV) | Pressure (GPa) | Largest force (eV/Å) |
| --- | --- | --- | --- | --- | --- | --- | --- | --- | --- |
| Our DFT code | r2scan+rvv10 | 500 | Na8Sr2Te4F4 | 21.994 | 12 | −50248.32258 | 5.5099 8.5684 | 0.072 | 0.0153 |
| Our DFT code | r2scan+rvv10 | 500 | Na8Sr2Te4F4 | 22.035 | 12 | −50248.32307 | 5.5062 8.5389 | 0.007 | 0.0057 |
| Our DFT code | r2scan+rvv10 | 500 | Na8Sr2Te4F4 | 22.035 | 34 | −50248.32417 | 5.5059 8.5388 | 0.006 | 0.0056 |
| Our DFT code | r2scan+rvv10 | 500 | Na24F12Te12Sr6 | 54.875 | 2 | −150737.58618 | −0.4848 2.1452 | −0.113 | 0.3822 |
| Our DFT code | r2scan+rvv10 | 500 | Na24F12Te12Sr6 | 54.875 | 2 | −150737.59952 | −0.4840 2.1485 | −0.127 | 0.3870 |
| Our DFT code | r2scan+rvv10 | 500 | Na24F12Te12Sr6O1 | 53.877 | 2 | −151304.35134 | −0.4322 1.8925 | −0.199 | 0.4909 |
| Our DFT code | r2scan+rvv10 (spin) | 500 | Na24F12Te12Sr6O1 | 53.877 | 2 | −151304.35134 | −0.4322 1.8925 | −0.199 | 0.4909 |
| Our DFT code | r2scan+rvv10 | 500 | Na24F12Te12Sr6O1 | 53.877 | 2 | −151304.45699 | −0.4710 1.6986 | −0.043 | 0.5321 |
| Our DFT code | r2scan+rvv10 (spin) | 500 | Na24F12Te12Sr6O1 | 53.877 | 2 | −151304.45699 | −0.4710 1.6986 | −0.043 | 0.5321 |
| Our DFT code | r2scan+rvv10 | 500 | Na24F12Te12Sr6O1 | 53.877 | 2 | −151304.19774 | −0.4799 1.5881 | −0.154 | 0.5615 |
| Our DFT code | r2scan+rvv10 (spin) | 500 | Na24F12Te12Sr6O1 | 53.877 | 2 | −151304.19774 | −0.4798 1.5882 | −0.154 | 0.5615 |
| Our DFT code | r2scan+rvv10 | 500 | Na24F12Te12Sr6O1 | 53.877 | 2 | −151304.07427 | −0.4648 1.3926 | −0.095 | 0.5081 |
| Our DFT code | r2scan+rvv10 (spin) | 500 | Na24F12Te12Sr6O1 | 53.877 | 2 | −151304.07427 | −0.4647 1.3927 | −0.095 | 0.5081 |
| Our DFT code | r2scan+rvv10 | 500 | Na24F12Te12Sr6O1 | 53.877 | 2 | −151303.97682 | −0.1315 2.0866 | −0.123 | 0.3919 |
| Our DFT code | r2scan+rvv10 (spin) | 500 | Na24F12Te12Sr6O1 | 53.877 | 2 | −151303.97682 | −0.1313 2.0867 | −0.123 | 0.3919 |
| Our DFT code | r2scan+rvv10 | 500 | Na24F12Te12Sr6O1 | 53.877 | 2 | −151304.53174 | −0.4891 1.8750 | −0.043 | 0.4025 |
| Our DFT code | r2scan+rvv10 | 500 | Na24F12Te12Sr6O1 | 53.877 | 2 | −151304.44904 | −0.3891 2.1101 | −0.197 | 0.3993 |
| Our DFT code | r2scan+rvv10 | 500 | Na24F12Te12Sr6O1 | 53.877 | 2 | −151304.28911 | −0.4382 1.7629 | −0.151 | 0.4370 |
| Our DFT code | r2scan+rvv10 | 500 | Na24F12Te12Sr6O1 | 53.877 | 2 | −151304.15250 | −0.5099 1.5202 | −0.084 | 0.3711 |
| Our DFT code | r2scan+rvv10 | 500 | Na24F12Te12Sr6O1 | 53.877 | 2 | −151304.04567 | −0.0712 2.1423 | −0.119 | 0.3882 |
| Our DFT code | r2scan+rvv10 | 500 | Na24F12Te12Sr6O1 | 53.877 | 6 | −151304.53798 | −0.4812 1.8530 | −0.043 | 0.4035 |
| Our DFT code | r2scan+rvv10 | 500 | Na24F12Te12Sr6 | 54.875 | 6 | −150737.60788 | −0.4824 2.1478 | −0.128 | 0.3879 |
| Our DFT code | r2scan+rvv10 | 500 | Na24F12Te12Sr6 | 54.875 | 2 | −150737.59933 | −0.4846 2.1491 | −0.126 | 0.3877 |
| Our DFT code | r2scan+rvv10 | 500 | Na24F12Te12Sr6 | 54.875 | 2 | −150737.59952 | −0.4839 2.1485 | −0.127 | 0.3870 |
| Our DFT code | r2scan+rvv10 (spin) | 500 | O1 | 1950.000 | 1 | −562.78598 | −7.8104 −5.3758 | 0.000 | 0.0000 |
| Our DFT code | r2scan+rvv10 | 500 | O1H2 | 650.000 | 1 | −599.93122 | −7.5152 −0.2824 | −0.000 | 0.0027 |
| Our DFT code | r2scan+rvv10 | 500 | H2 | 975.000 | 1 | −31.80139 | −10.7587 0.1264 | 0.000 | 0.0089 |
